# A shear to the peak of the stress for S2: Co12PbO19

Its self-consistent runs, the preliminary ones and those for corrections included. Energies and band edges depend on the program, functional, cutoff and k-points
| Program | Functional | Cutoff (eV) | Cell | Å³/atom | k-points | Energy (eV) | Pressure (GPa) | Largest force (eV/Å) |
| --- | --- | --- | --- | --- | --- | --- | --- | --- |
| Our DFT code | r2scan+rvv10 (spin) | 500 | Pb1Co12O19 | 9.512 | 7 | −84275.59805 | −0.528 | 0.0719 |
| Our DFT code | r2scan+rvv10 (spin) | 500 | Pb1Co12O19 | 9.496 | 28 | −84275.60412 | 0.018 | 0.0063 |
| Our DFT code | r2scan+rvv10 (spin) | 500 | Pb1Co12O19 | 9.496 | 44 | −84275.60242 | 0.021 | 0.0063 |
| Our DFT code | r2scan+rvv10 (spin) | 500 | Pb1Co12O19 | 9.496 | 114 | −84275.62927 | 0.039 | 0.0018 |
| Our DFT code | r2scan+rvv10 (spin) | 500 | Pb1Co12O19 | 9.591 | 114 | −84275.59188 | −2.020 | 0.0021 |
| Our DFT code | r2scan+rvv10 (spin) | 500 | Pb1Co12O19 | 9.591 | 114 | −84275.59632 | −2.020 | 0.0014 |
| Our DFT code | r2scan+rvv10 (spin) | 500 | Pb1Co12O19 | 9.591 | 114 | −84275.61056 | −1.540 | 0.0019 |
| Our DFT code | r2scan+rvv10 (spin) | 500 | Pb1Co12O19 | 9.496 | 114 | −84275.58675 | 0.027 | 0.0017 |
| Our DFT code | r2scan+rvv10 (spin) | 500 | Pb1Co12O19 | 9.496 | 114 | −84275.62302 | 0.048 | 0.0015 |
| Our DFT code | r2scan+rvv10 (spin) | 500 | Pb1Co12O19 | 9.500 | 114 | −84275.63051 | 0.005 | 0.0021 |
| Our DFT code | r2scan+rvv10 (spin) | 500 | Pb1Co12O19 | 9.500 | 114 | −84275.63057 | 0.000 | 0.0009 |
| Our DFT code | r2scan+rvv10 (spin) | 500 | Pb1Co12O19 | 9.512 | 114 | −84275.46961 | −0.088 | 0.0024 |
| Our DFT code | r2scan+rvv10 (spin) | 500 | Pb1Co12O19 | 9.505 | 114 | −84275.47319 | −0.016 | 0.0010 |
| Our DFT code | r2scan+rvv10 (spin) | 500 | Pb1Co12O19 | 9.505 | 114 | −84275.47313 | −0.001 | 0.0014 |
| Our DFT code | r2scan+rvv10 (spin) | 500 | Pb1Co12O19 | 9.511 | 114 | −84274.95198 | −0.141 | 0.0074 |
| Our DFT code | r2scan+rvv10 (spin) | 500 | Pb1Co12O19 | 9.508 | 114 | −84274.95047 | −0.011 | 0.0054 |
| Our DFT code | r2scan+rvv10 (spin) | 500 | Pb1Co12O19 | 9.510 | 114 | −84274.16570 | −0.638 | 0.0089 |
| Our DFT code | r2scan+rvv10 (spin) | 500 | Pb1Co12O19 | 9.465 | 114 | −84274.17355 | 0.114 | 0.0088 |
| Our DFT code | r2scan+rvv10 (spin) | 500 | Pb1Co12O19 | 9.472 | 114 | −84274.17291 | −0.009 | 0.0051 |
| Our DFT code | r2scan+rvv10 (spin) | 500 | Pb1Co12O19 | 9.436 | 114 | −84273.11235 | 0.761 | 0.0046 |
| Our DFT code | r2scan+rvv10 (spin) | 500 | Pb1Co12O19 | 9.480 | 114 | −84273.11978 | 0.015 | 0.0082 |
| Our DFT code | r2scan+rvv10 (spin) | 500 | Pb1Co12O19 | 9.487 | 114 | −84272.58814 | 3.276 | 0.0041 |
| Our DFT code | r2scan+rvv10 (spin) | 500 | Pb1Co12O19 | 9.570 | 114 | −84272.93985 | 1.648 | 0.0040 |
| Our DFT code | r2scan+rvv10 (spin) | 500 | Pb1Co12O19 | 9.609 | 114 | −84273.18086 | 0.816 | 0.0116 |
| Our DFT code | r2scan+rvv10 (spin) | 500 | Pb1Co12O19 | 9.626 | 114 | −84273.33802 | 0.050 | 0.0089 |
| Our DFT code | r2scan+rvv10 (spin) | 500 | Pb1Co12O19 | 9.616 | 114 | −84273.41105 | −0.289 | 0.0085 |
| Our DFT code | r2scan+rvv10 (spin) | 500 | Pb1Co12O19 | 9.599 | 114 | −84273.41524 | −0.150 | 0.0061 |
| Our DFT code | r2scan+rvv10 (spin) | 500 | Pb1Co12O19 | 9.594 | 114 | −84273.41478 | −0.037 | 0.0095 |
| Our DFT code | r2scan+rvv10 (spin) | 500 | Pb1Co12O19 | 9.591 | 114 | −84273.41446 | 0.018 | 0.0089 |
| Our DFT code | r2scan+rvv10 (spin) | 500 | Pb1Co12O19 | 9.592 | 114 | −84273.41446 | −0.003 | 0.0077 |
| Our DFT code | r2scan+rvv10 (spin) | 500 | Pb1Co12O19 | 9.476 | 114 | −84273.67822 | 0.011 | 0.0061 |
| Our DFT code | r2scan+rvv10 (spin) | 500 | Pb1Co12O19 | 9.484 | 114 | −84272.50695 | 0.143 | 0.0098 |
| Our DFT code | r2scan+rvv10 (spin) | 500 | Pb1Co12O19 | 9.491 | 71 | −84272.51129 | 0.030 | 0.0088 |
| Our DFT code | r2scan+rvv10 (spin) | 500 | Pb1Co12O19 | 9.486 | 114 | −84272.82109 | −0.037 | 0.0094 |
| Our DFT code | r2scan+rvv10 (spin) | 500 | Pb1Co12O19 | 9.497 | 71 | −84272.75850 | 3.328 | 0.0083 |
| Our DFT code | r2scan+rvv10 (spin) | 500 | Pb1Co12O19 | 9.497 | 114 | −84272.75849 | 3.328 | 0.0081 |
| Our DFT code | r2scan+rvv10 (spin) | 500 | Pb1Co12O19 | 9.602 | 114 | −84273.10066 | 1.394 | 0.0128 |
| Our DFT code | r2scan+rvv10 (spin) | 500 | Pb1Co12O19 | 9.644 | 114 | −84273.30342 | 0.335 | 0.0032 |
| Our DFT code | r2scan+rvv10 (spin) | 500 | Pb1Co12O19 | 9.654 | 114 | −84273.43489 | −0.235 | 0.0142 |
| Our DFT code | r2scan+rvv10 (spin) | 500 | Pb1Co12O19 | 9.638 | 114 | −84273.49238 | −0.487 | 0.0063 |
| Our DFT code | r2scan+rvv10 (spin) | 500 | Pb1Co12O19 | 9.618 | 114 | −84273.49469 | −0.233 | 0.0067 |
| Our DFT code | r2scan+rvv10 (spin) | 500 | Pb1Co12O19 | 9.604 | 114 | −84273.49444 | −0.019 | 0.0104 |
| Our DFT code | r2scan+rvv10 (spin) | 500 | Pb1Co12O19 | 9.604 | 114 | −84273.49424 | 0.003 | 0.0110 |
